# A shear to the peak of the stress for S2: Pd2SCl6

Its self-consistent runs, the preliminary ones and those for corrections included. Energies and band edges depend on the cutoff and k-points, and different programs and functionals share no zero. A gap that is reported also takes in k-points off these meshes
| Program | Functional | Cutoff (eV) | Cell | Å³/atom | k-points | Energy (eV) | Band edges on its mesh (eV) | Pressure (GPa) | Largest force (eV/Å) |
| --- | --- | --- | --- | --- | --- | --- | --- | --- | --- |
| Our DFT code | r2scan+rvv10 | 500 | Pd4S2Cl12 | 24.728 | 14 | −42750.62428 | 3.8570 5.2011 | 0.000 | 0.0007 |
| Our DFT code | r2scan+rvv10 | 500 | Pd4S2Cl12 | 24.728 | 51 | −42750.62453 | 3.8478 5.1985 | 0.000 | 0.0014 |
| Our DFT code | r2scan+rvv10 | 500 | Pd4S2Cl12 | 24.728 | 19 | −42750.62396 | 3.8801 5.1973 | 0.016 | 0.0018 |
| Our DFT code | r2scan+rvv10 | 500 | Pd4S2Cl12 | 24.975 | 19 | −42750.62138 | 3.7735 5.0971 | −0.081 | 0.0006 |
| Our DFT code | r2scan+rvv10 | 500 | Pd4S2Cl12 | 24.975 | 19 | −42750.62060 | 3.7655 5.0778 | −0.112 | 0.0009 |
| Our DFT code | r2scan+rvv10 | 500 | Pd4S2Cl12 | 24.975 | 19 | −42750.62073 | 3.7460 5.0913 | −0.119 | 0.0008 |
| Our DFT code | r2scan+rvv10 | 500 | Pd4S2Cl12 | 24.728 | 19 | −42750.62334 | 3.8761 5.1953 | 0.007 | 0.0018 |
| Our DFT code | r2scan+rvv10 | 500 | Pd4S2Cl12 | 24.728 | 19 | −42750.62322 | 3.8710 5.1899 | 0.012 | 0.0013 |
| Our DFT code | r2scan+rvv10 | 500 | Pd4S2Cl12 | 24.754 | 19 | −42750.62404 | 3.8659 5.1865 | −0.000 | 0.0018 |
| Our DFT code | r2scan+rvv10 | 500 | Pd4S2Cl12 | 24.833 | 19 | −42750.61839 | 3.8869 5.1486 | 0.010 | 0.0018 |
| Our DFT code | r2scan+rvv10 | 500 | Pd4S2Cl12 | 24.859 | 19 | −42750.61854 | 3.8733 5.1361 | 0.002 | 0.0010 |
| Our DFT code | r2scan+rvv10 | 500 | Pd4S2Cl12 | 24.999 | 19 | −42750.60653 | 3.8459 5.0699 | 0.015 | 0.0006 |
| Our DFT code | r2scan+rvv10 | 500 | Pd4S2Cl12 | 25.043 | 19 | −42750.60700 | 3.8151 5.0469 | −0.007 | 0.0011 |
| Our DFT code | r2scan+rvv10 | 500 | Pd4S2Cl12 | 25.028 | 19 | −42750.60701 | 3.8228 5.0536 | −0.000 | 0.0029 |
| Our DFT code | r2scan+rvv10 | 500 | Pd4S2Cl12 | 25.198 | 19 | −42750.59585 | 3.7193 4.9875 | −0.021 | 0.0007 |
| Our DFT code | r2scan+rvv10 | 500 | Pd4S2Cl12 | 25.155 | 19 | −42750.59598 | 3.7361 5.0065 | 0.002 | 0.0021 |
| Our DFT code | r2scan+rvv10 | 500 | Pd4S2Cl12 | 25.159 | 19 | −42750.59602 | 3.7346 5.0045 | −0.000 | 0.0010 |
| Our DFT code | r2scan+rvv10 | 500 | Pd4S2Cl12 | 25.289 | 19 | −42750.58405 | 3.6057 4.9603 | −0.005 | 0.0013 |
| Our DFT code | r2scan+rvv10 | 500 | Pd4S2Cl12 | 25.294 | 19 | −42750.58494 | 3.6213 4.9635 | 0.005 | 0.0012 |
| Our DFT code | r2scan+rvv10 | 500 | Pd4S2Cl12 | 25.314 | 19 | −42750.58520 | 3.6162 4.9611 | 0.012 | 0.0016 |
| Our DFT code | r2scan+rvv10 | 500 | Pd4S2Cl12 | 25.347 | 19 | −42750.58528 | 3.6015 4.9499 | 0.001 | 0.0015 |
| Our DFT code | r2scan+rvv10 | 500 | Pd4S2Cl12 | 24.944 | 19 | −42750.61290 | 3.8550 5.0923 | 0.001 | 0.0022 |
| Our DFT code | r2scan+rvv10 | 500 | Pd4S2Cl12 | 25.094 | 19 | −42750.60143 | 3.7846 5.0278 | 0.003 | 0.0007 |
| Our DFT code | r2scan+rvv10 | 500 | Pd4S2Cl12 | 25.099 | 19 | −42750.60144 | 3.7809 5.0250 | −0.001 | 0.0006 |
| Our DFT code | r2scan+rvv10 | 500 | Pd4S2Cl12 | 24.901 | 19 | −42750.61582 | 3.8654 5.1139 | 0.003 | 0.0017 |
| Our DFT code | r2scan+rvv10 | 500 | Pd4S2Cl12 | 24.986 | 19 | −42750.60992 | 3.8404 5.0726 | 0.005 | 0.0017 |
| Our DFT code | r2scan+rvv10 | 500 | Pd4S2Cl12 | 24.997 | 19 | −42750.60994 | 3.8356 5.0680 | −0.004 | 0.0015 |
